# A search for the whole electrode reaction for S10: Rb9Ca5Sn4H27

Its self-consistent runs, the preliminary ones and those for corrections included. Energies and band edges depend on the cutoff and k-points, and different programs and functionals share no zero
| Program | Functional | Cutoff (eV) | Cell | Å³/atom | k-points | Energy (eV) | Pressure (GPa) | Largest force (eV/Å) |
| --- | --- | --- | --- | --- | --- | --- | --- | --- |
| VASP | r2scan+rvv10 (spin) | 500 | H2 | 11.780 | 30 | −6.81535 |  | 0.0908 |
| VASP | r2scan+rvv10 | 600 | H2 | 12.342 | 18 | −6.82594 | −0.005 | 0.0026 |
| VASP | r2scan+rvv10 | 600 | H2 | 92.853 | 18 | −6.81724 | 0.263 | 0.1970 |
| VASP | r2scan+rvv10 | 600 | H2 | 10.020 | 6 | −6.82759 | 0.105 | 0.0569 |
| VASP | r2scan+rvv10 | 600 | H2 | 15.795 | 22 | −6.82385 | 0.030 | 0.0083 |
| VASP | r2scan+rvv10 | 600 | H2 | 11.696 | 18 | −6.82570 | −0.004 | 0.0037 |
| VASP | r2scan+rvv10 (spin) | 500 | Ca4H8 | 11.866 | 12 | −82.35192 |  | 0.0374 |
| VASP | r2scan+rvv10 | 600 | Ca4H8 | 11.652 | 10 | −82.40991 | 0.017 | 0.0058 |
| VASP | r2scan+rvv10 | 600 | Ca4H8 | 11.652 | 36 | −82.40979 | −0.109 | 0.0057 |
| VASP | r2scan+rvv10 (spin) | 500 | Rb1H1 | 27.110 | 10 | −19.82730 |  | 0.0000 |
| VASP | r2scan+rvv10 | 600 | Rb1H1 | 26.405 | 8 | −19.82993 | 0.004 | 0.0000 |
| VASP | r2scan+rvv10 | 600 | Rb1H1 | 26.405 | 20 | −19.83082 | −0.021 | 0.0000 |
| VASP | r2scan+rvv10 (spin) | 500 | Rb2Sn2H2 | 30.813 | 11 | −88.75817 |  | 0.1620 |
| VASP | r2scan+rvv10 | 600 | Rb2Sn2H2 | 29.780 | 11 | −88.78996 | 0.002 | 0.0049 |
| VASP | r2scan+rvv10 | 600 | Rb2Sn2H2 | 29.780 | 40 | −88.83087 | −0.031 | 0.0279 |
| VASP | r2scan+rvv10 (spin) | 500 | H4 | 13.946 | 24 | −13.63070 |  | 0.0919 |
| VASP | r2scan+rvv10 | 600 | H4 | 11.518 | 16 | −13.65658 | 0.007 | 0.0061 |
| VASP | r2scan+rvv10 | 600 | H4 | 12.527 | 18 | −13.65718 | −0.003 | 0.0024 |
| VASP | r2scan+rvv10 | 600 | H4 | 12.527 | 80 | −13.65719 | −0.222 | 0.0023 |
| VASP | r2scan+rvv10 (spin) | 500 | Ca4H8 | 11.753 | 12 | −82.35565 |  | 0.0191 |
| VASP | r2scan+rvv10 | 600 | Ca4H8 | 11.653 | 10 | −82.40996 | −0.007 | 0.0045 |
| VASP | r2scan+rvv10 | 600 | Ca4H8 | 11.653 | 36 | −82.40974 | −0.120 | 0.0043 |
| VASP | r2scan+rvv10 (spin) | 500 | Li1H1 | 8.104 | 20 | −8.42751 |  | 0.0000 |
| VASP | r2scan+rvv10 | 600 | Li1H1 | 8.014 | 16 | −8.43561 | 0.008 | 0.0000 |
| VASP | r2scan+rvv10 | 600 | Li1H1 | 8.014 | 56 | −8.43626 | −0.307 | 0.0000 |
| VASP | r2scan+rvv10 (spin) | 500 | Li2Ca1Sn1 | 20.590 | 8 | −46.41269 |  | 0.0000 |
| VASP | r2scan+rvv10 | 600 | Li2Ca1Sn1 | 20.455 | 10 | −46.47285 | −0.001 | 0.0000 |
| VASP | r2scan+rvv10 | 600 | Li2Ca1Sn1 | 20.455 | 56 | −46.49076 | −0.011 | 0.0000 |
| VASP | r2scan+rvv10 (spin) | 500 | Rb1 | 95.681 | 12 | −15.84142 |  | 0.0000 |
| VASP | r2scan+rvv10 | 600 | Rb1 | 92.631 | 27 | −15.85300 | 0.000 | 0.0000 |
| VASP | r2scan+rvv10 | 600 | Rb1 | 92.631 | 126 | −15.86343 | −0.000 | 0.0000 |
